# A search for the first reaction for S58: Si3SnHgSe9

Its self-consistent runs, the preliminary ones and those for corrections included. Energies and band edges depend on the cutoff and k-points, and different programs and functionals share no zero
| Program | Functional | Cutoff (eV) | Cell | Å³/atom | k-points | Energy (eV) | Pressure (GPa) | Largest force (eV/Å) |
| --- | --- | --- | --- | --- | --- | --- | --- | --- |
| VASP | r2scan+rvv10 (spin) | 500 | Si4Se8 | 28.550 | 8 | −154.07810 |  | 0.0555 |
| VASP | r2scan+rvv10 | 600 | Si4Se8 | 26.765 | 6 | −154.13678 | 0.025 | 0.0063 |
| VASP | r2scan+rvv10 | 600 | Si4Se8 | 26.777 | 6 | −154.13682 | −0.002 | 0.0021 |
| VASP | r2scan+rvv10 | 600 | Si4Se8 | 26.777 | 24 | −154.15525 | 0.006 | 0.0140 |
| VASP | r2scan+rvv10 (spin) | 500 | Sn1Se2 | 27.707 | 12 | −53.91321 |  | 0.0283 |
| VASP | r2scan+rvv10 | 600 | Sn1Se2 | 26.732 | 9 | −53.85900 | −0.029 | 0.0007 |
| VASP | r2scan+rvv10 | 600 | Sn1Se2 | 26.574 | 12 | −53.92648 | −0.044 | 0.0052 |
| VASP | r2scan+rvv10 | 600 | Sn1Se2 | 26.574 | 38 | −53.95808 | −0.121 | 0.0318 |
| VASP | r2scan+rvv10 (spin) | 500 | Si1Hg2Se4 | 26.469 | 8 | −165.26540 |  | 0.0173 |
| VASP | r2scan+rvv10 | 600 | Si1Hg2Se4 | 26.104 | 5 | −165.10956 | −0.000 | 0.0024 |
| VASP | r2scan+rvv10 | 600 | Si1Hg2Se4 | 26.104 | 24 | −165.30239 | −0.265 | 0.0985 |
| VASP | r2scan+rvv10 (spin) | 500 | Si2Se4 | 31.674 | 8 | −76.92326 |  | 0.0597 |
| VASP | r2scan+rvv10 | 600 | Si2Se4 | 28.003 | 8 | −76.99636 | 0.027 | 0.0018 |
| VASP | r2scan+rvv10 | 600 | Si2Se4 | 28.027 | 8 | −76.99661 | 0.007 | 0.0023 |
| VASP | r2scan+rvv10 | 600 | Si2Se4 | 28.027 | 27 | −76.99295 | 0.039 | 0.0080 |
| VASP | r2scan+rvv10 (spin) | 500 | Ga2P6 | 17.612 | 8 | −75.95983 |  | 0.2779 |
| VASP | r2scan+rvv10 | 600 | Ga2P6 | 17.515 | 12 | −75.99690 | 0.047 | 0.0134 |
| VASP | r2scan+rvv10 | 600 | Ga2P6 | 17.515 | 58 | −76.08283 | 0.143 | 0.0573 |
| VASP | r2scan+rvv10 (spin) | 500 | Ga1P1 | 20.194 | 10 | −20.81963 |  | 0.0000 |
| VASP | r2scan+rvv10 | 600 | Ga1P1 | 20.194 | 8 | −20.72876 | −0.029 | 0.0000 |
| VASP | r2scan+rvv10 | 600 | Ga1P1 | 20.194 | 29 | −20.86275 | −0.456 | 0.0000 |
| VASP | r2scan+rvv10 (spin) | 500 | Ga2P2 | 20.225 | 10 | −41.63101 |  | 0.0260 |
| VASP | r2scan+rvv10 | 600 | Ga2P2 | 20.152 | 8 | −41.53986 | 0.024 | 0.0051 |
| VASP | r2scan+rvv10 | 600 | Ga2P2 | 20.152 | 30 | −41.68630 | −0.246 | 0.0084 |
| VASP | r2scan+rvv10 (spin) | 500 | Ga2P2 | 20.269 | 10 | −41.11311 |  | 0.0640 |
| VASP | r2scan+rvv10 | 600 | Ga2P2 | 20.173 | 10 | −41.11874 | −0.017 | 0.0066 |
| VASP | r2scan+rvv10 | 600 | Ga2P2 | 20.173 | 35 | −41.12579 | 0.034 | 0.0225 |
| VASP | r2scan+rvv10 (spin) | 500 | Sn4Se4 | 28.222 | 10 | −157.69270 |  | 0.0195 |
| VASP | r2scan+rvv10 | 600 | Sn4Se4 | 27.345 | 8 | −157.71615 | 0.095 | 0.0118 |
| VASP | r2scan+rvv10 | 600 | Sn4Se4 | 27.323 | 10 | −157.72825 | 0.039 | 0.0072 |
| VASP | r2scan+rvv10 | 600 | Sn4Se4 | 27.323 | 27 | −157.74601 | −0.043 | 0.0629 |
| VASP | r2scan+rvv10 (spin) | 500 | Ga2Hg1Se4 | 26.158 | 8 | −131.40342 |  | 0.0228 |
| VASP | r2scan+rvv10 | 600 | Ga2Hg1Se4 | 25.918 | 5 | −131.20990 | 0.001 | 0.0069 |
| VASP | r2scan+rvv10 | 600 | Ga2Hg1Se4 | 25.918 | 21 | −131.43531 | −0.300 | 0.0805 |
| VASP | r2scan+rvv10 (spin) | 500 | Si4Sn8Se16 | 30.193 | 4 | −469.24946 |  | 0.1205 |
| VASP | r2scan+rvv10 | 600 | Si4Sn8Se16 | 28.415 | 4 | −469.47221 | 0.006 | 0.0113 |
| VASP | r2scan+rvv10 | 600 | Si4Sn8Se16 | 28.415 | 11 | −469.57888 | −0.043 | 0.0363 |
